# The filling of voids for F1-1: CsAlSnAs2

Its self-consistent runs, the preliminary ones and those for corrections included. Energies and band edges depend on the cutoff and k-points, and different programs and functionals share no zero
| Program | Functional | Cutoff (eV) | Cell | Å³/atom | k-points | Energy (eV) | Pressure (GPa) | Largest force (eV/Å) |
| --- | --- | --- | --- | --- | --- | --- | --- | --- |
| VASP | r2scan+rvv10 (spin) | 500 | Cs4Al4Sn4As8 | 30.432 | 6 | −354.36333 |  | 0.0294 |
| VASP | r2scan+rvv10 | 600 | Cs4Al4Sn4As8 | 30.526 | 6 | −354.38379 | −0.066 | 0.0020 |
| VASP | r2scan+rvv10 (spin) | 500 | Cs4Al4Sn4As8H2 | 28.814 | 6 | −360.85007 |  | 0.4452 |
| VASP | r2scan+rvv10 | 600 | Cs4Al4Sn4As8H2 | 28.625 | 5 | −361.02588 | 0.016 | 0.0260 |
| VASP | r2scan+rvv10 (spin) | 500 | Cs4Al4Sn4As8H4 | 27.874 | 6 | −366.70360 |  | 0.3381 |
| VASP | r2scan+rvv10 | 600 | Cs4Al4Sn4As8H4 | 27.233 | 5 | −366.93704 | −0.011 | 0.0198 |
| VASP | r2scan+rvv10 (spin) | 500 | Cs4Al4Sn4As8H2 | 28.625 | 6 | −360.93086 |  | 0.0448 |
| VASP | r2scan+rvv10 | 600 | Cs4Al4Sn4As8H2 | 28.613 | 6 | −360.95715 | 0.008 | 0.0047 |
| VASP | r2scan+rvv10 | 600 | Cs4Al4Sn4As8H2 | 28.611 | 19 | −361.03251 | −0.024 | 0.0022 |
| VASP | r2scan+rvv10 (spin) | 500 | H2 | 11.780 | 30 | −6.81535 |  | 0.0908 |
| VASP | r2scan+rvv10 | 600 | H2 | 12.342 | 18 | −6.82594 | −0.005 | 0.0026 |
| VASP | r2scan+rvv10 | 600 | H2 | 92.853 | 18 | −6.81724 | 0.263 | 0.1970 |
| VASP | r2scan+rvv10 | 600 | H2 | 10.020 | 6 | −6.82759 | 0.105 | 0.0569 |
| VASP | r2scan+rvv10 | 600 | H2 | 15.795 | 22 | −6.82385 | 0.030 | 0.0083 |
| VASP | r2scan+rvv10 | 600 | H2 | 11.696 | 18 | −6.82570 | −0.004 | 0.0037 |
| VASP | r2scan+rvv10 (spin) | 500 | Al1As1 | 22.910 | 10 | −22.15763 |  | 0.0000 |
| VASP | r2scan+rvv10 | 600 | Al1As1 | 22.750 | 8 | −22.08535 | −0.027 | 0.0000 |
| VASP | r2scan+rvv10 | 600 | Al1As1 | 22.750 | 22 | −22.18988 | −0.251 | 0.0000 |
| VASP | r2scan+rvv10 (spin) | 500 | As4Sn4Cs4 | 37.895 | 6 | −265.41769 |  | 0.2539 |
| VASP | r2scan+rvv10 | 600 | As4Sn4Cs4 | 35.851 | 6 | −265.56772 | −0.039 | 0.0321 |
| VASP | r2scan+rvv10 | 600 | As4Sn4Cs4 | 35.851 | 16 | −265.57899 | −0.061 | 0.0299 |
| VASP | r2scan+rvv10 (spin) | 500 | Cs8Sn46 | 35.965 | 2 | −1338.89454 |  | 0.0793 |
| VASP | r2scan+rvv10 | 600 | Cs8Sn46 | 36.167 | 2 | −1339.04962 | 0.010 | 0.0070 |
| VASP | r2scan+rvv10 | 600 | Cs8Sn46 | 36.167 | 6 | −1339.31335 | 0.055 | 0.0520 |
| VASP | r2scan+rvv10 (spin) | 500 | Cs6Al4As6 | 32.156 | 6 | −282.02055 |  | 0.0911 |
| VASP | r2scan+rvv10 | 600 | Cs6Al4As6 | 31.207 | 4 | −282.06254 | 0.093 | 0.0144 |
| VASP | r2scan+rvv10 | 600 | Cs6Al4As6 | 31.207 | 18 | −282.06883 | 0.071 | 0.0161 |
| VASP | r2scan+rvv10 (spin) | 500 | Cs6Al4H18 | 18.577 | 6 | −255.35813 |  | 0.0502 |
| VASP | r2scan+rvv10 | 600 | Cs6Al4H18 | 17.338 | 6 | −255.53740 | 0.024 | 0.0018 |
| VASP | r2scan+rvv10 | 600 | Cs6Al4H18 | 17.338 | 10 | −255.53659 | −0.035 | 0.0018 |
| VASP | r2scan+rvv10 (spin) | 500 | Cs4Sn12As12 | 33.159 | 5 | −577.83466 |  | 0.1219 |
| VASP | r2scan+rvv10 | 600 | Cs4Sn12As12 | 31.287 | 4 | −578.16657 | 0.019 | 0.0163 |
| VASP | r2scan+rvv10 | 600 | Cs4Sn12As12 | 31.287 | 9 | −578.07374 | 0.020 | 0.0854 |
| VASP | r2scan+rvv10 | 600 | Cs4Al4Sn4As8H2 | 28.611 | 10 | −361.02806 | 0.017 | 0.0175 |
